# Charges and bonding: TlPd2Cl5, polymorph S7

Calculated with VASP (r²SCAN+rVV10, r²SCAN and HSE06).

The nominal charges in TlPd2Cl5 are Tl +1, Pd +2 and Cl -1.

Charges and bonding of TlPd2Cl5 in polymorph S7
Structure: S7 (P21), 32 atoms
Method: Bader basins of the density in r²SCAN with rVV10, by critic2

Bader charges (e) and basin volumes (Å³), as each element's mean (± is the change with lighter settings and to HSE06, and at least 0.01)
Tl: +0.77 ± 0.02, nominal charge +1, volume 31.8
Pd: +0.69 ± 0.01, nominal charge +2, volume 18.6, sites from +0.68 to +0.71
Cl: -0.43 ± 0.01, nominal charge -1, volume 26.1, sites from -0.51 to -0.38
Nominal charges are assumed with the formula, for every polymorph alike, and need not be this structure's oxidation states

Hirshfeld charges (e), as each element's mean
Tl +0.24, Pd +0.35, Cl -0.19

Least density on the line between neighbours (e/Å³), as a mean, with their mean distance and the ELF there
Pd–Cl: 0.60 at 2.31 Å, ELF 0.26
Tl–Cl: 0.10 at 3.33 Å, ELF 0.07

Range of the smooth density's electrostatic energy at the nuclei, among each element's sites (eV; not core levels: no exchange, correlation or one-centre terms)
Tl 0.00, Pd 0.22, Cl 1.06

Wall time and hardware
Rough PBE steps, only to start the orbitals (for the charges), in VASP at 600 eV, 32 atoms of S7 (P21), 7 k-points, 202 bands: 248 s on 16 CPU cores (AMD EPYC)
r²SCAN+rVV10, self-consistent (for the charges), in VASP at 600 eV, 32 atoms of S7 (P21), 7 k-points, 202 bands: 289 s on 16 CPU cores (AMD EPYC)
r²SCAN+rVV10, ELF of converged orbitals (for the charges), in VASP at 600 eV, 32 atoms of S7 (P21), 7 k-points, 204 bands: 11 s on 16 CPU cores (AMD EPYC)
Rough PBE steps, only to start the orbitals (for the charges' error bars), in VASP at 500 eV, 32 atoms of S7 (P21), 4 k-points, 204 bands: 130 s on 16 CPU cores (Intel(R) Xeon(R) Processor @ 2.80GHz)
r²SCAN, self-consistent (for the charges' error bars), in VASP at 500 eV, 32 atoms of S7 (P21), 4 k-points, 204 bands: 174 s on 16 CPU cores (Intel(R) Xeon(R) Processor @ 2.80GHz)
HSE06, self-consistent from converged r²SCAN orbitals (for the charges' error bars), in VASP at 500 eV, 32 atoms of S7 (P21), 4 k-points, 184 bands: 2186 s on 16 CPU cores (Intel(R) Xeon(R) Processor @ 2.80GHz)
Bader basins in critic2, 32 atoms of S7 (P21), grid 72×120×360: 8.8 s with 16 CPU threads (AMD EPYC)
Hirshfeld charges in critic2, 32 atoms of S7 (P21), grid 72×120×360: 15.5 s with 16 CPU threads (AMD EPYC)
